# Phonons of TlAu in DFT: Na4Tl2Zn12Ag3Hg3Au36

Calculated with VASP (r²SCAN+rVV10) and phonopy.

## The displacements

| Run | Atom | Displacement (Å) | Energy above the undisplaced cell (meV) | Restoring force over displacement (eV/Å²) | Electronic steps |
| --- | --- | --- | --- | --- | --- |
| 1 | Au 1 | −0.0102 0.0144 0.0093 | 0.95 | 3.950 | 10 |
| 2 | Au 1 | 0.0006 0.0000 0.0200 | 0.83 | 4.432 | 11 |
| 3 | Tl 25 | −0.0102 0.0144 0.0093 | 1.81 | 3.804 | 9 |
| 4 | Tl 25 | 0.0006 0.0000 0.0200 | 2.44 | 3.800 | 10 |
| 5 | Au 1 | 0.0102 −0.0144 −0.0093 | 0.63 | 3.835 | 9 |
| 6 | Au 1 | −0.0006 0.0000 −0.0200 | 0.94 | 4.378 | 11 |
| 7 | Tl 25 | 0.0102 −0.0144 −0.0093 | −0.27 | 3.791 | 9 |
| 8 | Tl 25 | −0.0006 0.0000 −0.0200 | −0.87 | 4.005 | 11 |

## The run that the report quotes

```
DAV:   5    -0.245100977266E+04    0.18384E-02   -0.15596E-02 19848   0.815E-01    0.143E-01
DAV:   6    -0.245101002376E+04   -0.25110E-03   -0.22151E-03 21864   0.243E-01    0.910E-02
DAV:   7    -0.245101008319E+04   -0.59428E-04   -0.20714E-04 21968   0.890E-02    0.265E-02
DAV:   8    -0.245101010809E+04   -0.24900E-04   -0.21639E-05 17128   0.242E-02    0.954E-03
DAV:   9    -0.245101011364E+04   -0.55500E-05   -0.18434E-06  8304   0.128E-02    0.396E-03
DAV:  10    -0.245101011591E+04   -0.22690E-05   -0.15706E-06  7832   0.793E-03    0.548E-03
DAV:  11    -0.245101011666E+04   -0.75114E-06   -0.12617E-06  7520   0.721E-03
   1 F= -.24510101E+04 E0= -.24509790E+04  d E =-.622899E-01
```

```
  FREE ENERGIE OF THE ION-ELECTRON SYSTEM (eV)
  ---------------------------------------------------
  free  energy   TOTEN  =     -2451.01011666 eV

  energy  without entropy=    -2450.94782678  energy(sigma->0) =    -2450.97897172
 POSITION                                       TOTAL-FORCE (eV/Angst)
 -----------------------------------------------------------------------------------
     -5.90936     -7.27698      9.93386         0.011119      0.000000     -0.081953
     -7.75676      1.03957     15.37076         0.018849     -0.000000      0.005850
     -4.06323      1.03957      4.45697         0.020065     -0.000000      0.005923
     -5.90999     -3.11871      9.91387         0.019671      0.000640      0.005273
     -7.75676      5.19784     15.37076         0.019696      0.000507      0.006348
     -4.06323      5.19784      4.45697         0.019479      0.000315      0.006555
     -5.90999      1.03957      9.91387         0.019594     -0.000000      0.006831
     -1.86776      1.03957     10.00327         0.019702      0.000000      0.003821
     -9.95223      1.03957      9.82447         0.020318      0.000000      0.004020
     -5.90999      5.19784      9.91387         0.019671     -0.000640      0.005273
     -7.75676     -3.11871     15.37076         0.019696     -0.000507      0.006348
     -4.06323     -3.11871      4.45697         0.019479     -0.000315      0.006555
     -3.67254     -5.19784      6.36742        -0.019060     -0.000030     -0.006170
     -5.51931      3.11871     11.82432        -0.019722      0.000145     -0.005934
     -7.36608     -5.19784     17.28122        -0.019758      0.000104     -0.005792
     -3.67254     -1.03957      6.36742        -0.019385      0.000069     -0.005721
     -5.51931      7.27698     11.82432        -0.013879     -0.024810      0.013596
     -7.36608     -1.03957     17.28122        -0.020046     -0.000137     -0.006225
     -3.67254      3.11871      6.36742        -0.019385     -0.000069     -0.005721
     -5.51931     -5.19784     11.82432        -0.013879      0.024810      0.013596
     -7.36608      3.11871     17.28122        -0.020046      0.000137     -0.006225
     -9.56155     -1.03957     11.73492        -0.019060      0.000030     -0.006170
     -5.51931     -1.03957     11.82432        -0.019722     -0.000145     -0.005934
     -1.47708     -1.03957     11.91372        -0.019758     -0.000104     -0.005792
     -3.81506     -5.19784      9.29043         0.021925     -0.002993     -0.084590
     -5.66183      3.11871     14.74733         0.024046     -0.000134     -0.082340
     -7.85730     -5.19784      9.20103         0.030534     -0.007585     -0.082292
     -3.81506     -1.03957      9.29043         0.024161     -0.000062     -0.082231
     -5.66183      7.27698     14.74733         0.024012     -0.000441     -0.082327
     -7.85730     -1.03957      9.20103         0.023920     -0.000240     -0.082283
     -3.81506      3.11871      9.29043         0.024161      0.000062     -0.082231
     -5.66183     -5.19784     14.74733         0.024012      0.000441     -0.082327
     -7.85730      3.11871      9.20103         0.023920      0.000240     -0.082283
     -9.70406     -1.03957     14.65793         0.021925      0.002993     -0.084590
     -5.66183     -1.03957     14.74733         0.024046      0.000134     -0.082340
     -1.96829     -1.03957      3.83354         0.030534      0.007585     -0.082292
     -5.76748     -7.27698      6.99086        -0.026053      0.000000      0.117766
     -7.61424      1.03957     12.44776        -0.023688      0.000000      0.081874
     -3.57201      1.03957     12.53716        -0.023983     -0.000000      0.082182
     -5.76748     -3.11871      6.99086        -0.023912      0.000153      0.082037
     -7.61424      5.19784     12.44776        -0.023620     -0.000124      0.082563
     -3.57201      5.19784     12.53716        -0.025248      0.000078      0.082931
     -5.76748      1.03957      6.99086        -0.023579     -0.000000      0.082085
     -1.72524      1.03957      7.08026        -0.041264      0.000000      0.098548
     -9.46101      1.03957     17.90465        -0.016702      0.000000      0.086260
     -5.76748      5.19784      6.99086        -0.023912     -0.000153      0.082037
     -7.61424     -3.11871     12.44776        -0.023620      0.000124      0.082563
     -3.57201     -3.11871     12.53716        -0.025248     -0.000078      0.082931
 -----------------------------------------------------------------------------------
    total drift:                               -0.000157     -0.000002      0.000491
```

## Frequencies at the wave vectors that the supercell holds, in THz

(0.333, −0.250, −0.167): 0.54 0.85 1.07 1.30 1.61 1.89 2.14 2.39 2.58 2.82 3.25 3.39

(−0.333, 0.500, −0.333): 0.80 0.80 1.14 1.14 1.59 1.59 2.29 2.29 2.82 2.82 3.36 3.36

(0.000, 0.250, 0.500): 0.80 0.92 1.05 1.15 1.72 1.89 2.24 2.41 2.45 2.61 3.08 3.15

(−0.333, 0.000, −0.333): 0.95 1.05 1.07 1.56 1.64 1.86 2.23 2.36 2.61 2.75 2.90 3.03

(0.000, 0.500, 0.000): 1.16 1.16 1.48 1.48 1.69 1.69 2.07 2.07 2.42 2.42 3.35 3.35
